# A shear to the peak of the stress for S1: Rb3Cu2SeBr3

Its self-consistent runs, the preliminary ones and those for corrections included. Energies and band edges depend on the cutoff and k-points, and different programs and functionals share no zero. A gap that is reported also takes in k-points off these meshes
| Program | Functional | Cutoff (eV) | Cell | Å³/atom | k-points | Energy (eV) | Band edges on its mesh (eV) | Pressure (GPa) | Largest force (eV/Å) |
| --- | --- | --- | --- | --- | --- | --- | --- | --- | --- |
| Our DFT code | r2scan+rvv10 | 500 | Rb12Cu8Se4Br12 | 32.805 | 8 | −147812.71737 | 4.4159 5.4840 | −0.000 | 0.0059 |
| Our DFT code | r2scan+rvv10 | 500 | Rb12Cu8Se4Br12 | 32.805 | 15 | −147812.72137 | 4.4563 5.4834 | −0.003 | 0.0063 |
| Our DFT code | r2scan+rvv10 | 500 | Rb12Cu8Se4Br12 | 32.805 | 9 | −147812.71478 | 4.4527 5.4479 | −0.028 | 0.0009 |
| Our DFT code | r2scan+rvv10 | 500 | Rb12Cu8Se4Br12 | 32.805 | 14 | −147812.71482 | 4.3883 5.4480 | −0.029 | 0.0012 |
| Our DFT code | r2scan+rvv10 | 500 | Rb12Cu8Se4Br12 | 33.133 | 9 | −147812.70290 | 4.3521 5.3477 | −0.199 | 0.0006 |
| Our DFT code | r2scan+rvv10 | 500 | Rb12Cu8Se4Br12 | 33.133 | 14 | −147812.70293 | 4.2915 5.3477 | −0.199 | 0.0011 |
| Our DFT code | r2scan+rvv10 | 500 | Rb12Cu8Se4Br12 | 33.133 | 9 | −147812.69784 | 4.3628 5.3931 | −0.201 | 0.0014 |
| Our DFT code | r2scan+rvv10 | 500 | Rb12Cu8Se4Br12 | 33.133 | 9 | −147812.70215 | 4.3832 5.3781 | −0.202 | 0.0007 |
| Our DFT code | r2scan+rvv10 | 500 | Rb12Cu8Se4Br12 | 33.133 | 14 | −147812.70219 | 4.3196 5.3782 | −0.202 | 0.0013 |
| Our DFT code | r2scan+rvv10 | 500 | Rb12Cu8Se4Br12 | 32.750 | 9 | −147812.71495 | 4.4688 5.4618 | 0.002 | 0.0010 |
| Our DFT code | r2scan+rvv10 | 500 | Rb12Cu8Se4Br12 | 32.750 | 14 | −147812.71500 | 4.4037 5.4618 | 0.002 | 0.0012 |
| Our DFT code | r2scan+rvv10 | 500 | Rb12Cu8Se4Br12 | 32.587 | 9 | −147812.59567 | 4.4895 5.4552 | 0.094 | 0.0009 |
| Our DFT code | r2scan+rvv10 | 500 | Rb12Cu8Se4Br12 | 32.587 | 14 | −147812.59570 | 4.4268 5.4552 | 0.094 | 0.0016 |
| Our DFT code | r2scan+rvv10 | 500 | Rb12Cu8Se4Br12 | 32.756 | 9 | −147812.59790 | 4.4459 5.4146 | −0.000 | 0.0010 |
| Our DFT code | r2scan+rvv10 | 500 | Rb12Cu8Se4Br12 | 32.756 | 14 | −147812.59792 | 4.3843 5.4147 | −0.001 | 0.0017 |
| Our DFT code | r2scan+rvv10 | 500 | Rb12Cu8Se4Br12 | 32.764 | 9 | −147812.20811 | 4.4775 5.4196 | 0.130 | 0.0011 |
| Our DFT code | r2scan+rvv10 | 500 | Rb12Cu8Se4Br12 | 32.764 | 14 | −147812.20815 | 4.4233 5.4197 | 0.130 | 0.0009 |
| Our DFT code | r2scan+rvv10 | 500 | Rb12Cu8Se4Br12 | 32.996 | 14 | −147812.21341 | 4.3785 5.3786 | 0.005 | 0.0007 |
| Our DFT code | r2scan+rvv10 | 500 | Rb12Cu8Se4Br12 | 33.232 | 9 | −147812.48997 | 4.3754 5.3343 | −0.223 | 0.0010 |
| Our DFT code | r2scan+rvv10 | 500 | Rb12Cu8Se4Br12 | 33.232 | 14 | −147812.48997 | 4.3121 5.3344 | −0.223 | 0.0013 |
| Our DFT code | r2scan+rvv10 | 500 | Rb12Cu8Se4Br12 | 32.817 | 9 | −147812.52191 | 4.4317 5.3931 | −0.012 | 0.0010 |
| Our DFT code | r2scan+rvv10 | 500 | Rb12Cu8Se4Br12 | 32.817 | 14 | −147812.52197 | 4.3721 5.3932 | −0.012 | 0.0015 |
| Our DFT code | r2scan+rvv10 | 500 | Rb12Cu8Se4Br12 | 32.795 | 9 | −147812.52289 | 4.4394 5.4009 | −0.001 | 0.0011 |
| Our DFT code | r2scan+rvv10 | 500 | Rb12Cu8Se4Br12 | 32.795 | 14 | −147812.52294 | 4.3794 5.4009 | −0.001 | 0.0016 |
| Our DFT code | r2scan+rvv10 | 500 | Rb12Cu8Se4Br12 | 32.876 | 9 | −147812.43560 | 4.4286 5.3833 | −0.014 | 0.0014 |
| Our DFT code | r2scan+rvv10 | 500 | Rb12Cu8Se4Br12 | 32.876 | 14 | −147812.43564 | 4.3699 5.3834 | −0.014 | 0.0016 |
| Our DFT code | r2scan+rvv10 | 500 | Rb12Cu8Se4Br12 | 32.852 | 9 | −147812.43586 | 4.4337 5.3891 | −0.002 | 0.0009 |
| Our DFT code | r2scan+rvv10 | 500 | Rb12Cu8Se4Br12 | 32.852 | 14 | −147812.43589 | 4.3751 5.3892 | −0.002 | 0.0012 |
| Our DFT code | r2scan+rvv10 | 500 | Rb12Cu8Se4Br12 | 33.115 | 9 | −147811.95195 | 4.5405 5.4817 | 0.009 | 0.0007 |
| Our DFT code | r2scan+rvv10 | 500 | Rb12Cu8Se4Br12 | 33.115 | 14 | −147811.95192 | 4.4890 5.4818 | 0.009 | 0.0011 |
| Our DFT code | r2scan+rvv10 | 500 | Rb12Cu8Se4Br12 | 33.133 | 14 | −147811.95346 | 4.4907 5.4794 | 0.001 | 0.0004 |
| Our DFT code | r2scan+rvv10 | 500 | Rb12Cu8Se4Br12 | 33.201 | 14 | −147812.02580 | 4.7584 5.8290 | 0.063 | 0.0003 |
| Our DFT code | r2scan+rvv10 | 500 | Rb12Cu8Se4Br12 | 33.321 | 9 | −147812.02789 | 4.7986 5.8048 | 0.002 | 0.0007 |
| Our DFT code | r2scan+rvv10 | 500 | Rb12Cu8Se4Br12 | 33.326 | 9 | −147812.02784 | 4.7960 5.8024 | −0.000 | 0.0019 |
